# A comparison of methods: NaCuAgAuO2

The nominal charges in NaCuAgAuO2 are Na +1, Cu +1, Ag +1, Au +1 and O -2.

VASP's OUTCAR for polymorph F1, relaxed in r2SCAN+D3(BJ)
  FREE ENERGIE OF THE ION-ELECTRON SYSTEM (eV)
  ---------------------------------------------------
  free  energy   TOTEN  =      -404.61628361 eV
  energy  without entropy=     -404.59302424  energy(sigma->0) =     -404.60465393
 Edisp (eV)   -4.07622
  in kB      -7.85920    -2.17794    -5.34674     0.00000     0.00000    -0.35672
  external pressure =       -5.13 kB  Pullay stress =        0.00 kB
 VOLUME and BASIS-vectors are now :
 -----------------------------------------------------------------------------
  energy-cutoff  :      600.00
  volume of cell :      315.10
      direct lattice vectors                 reciprocal lattice vectors
     0.000000000 -2.805555123  0.000000000     0.000000000 -0.356435699  0.000000000
    -5.996306105  0.000000000 -0.002058821    -0.166768694  0.000000000 -0.001874958
     0.210583853  0.000000000-18.730442697     0.000018331  0.000000000 -0.053388815
  length of vectors
     2.805555123  5.996306458 18.731626442     0.356435699  0.166779234  0.053388818

VASP's OUTCAR for polymorph F1, relaxed in r2SCAN+D4
  FREE ENERGIE OF THE ION-ELECTRON SYSTEM (eV)
  ---------------------------------------------------
  free  energy   TOTEN  =      -403.26216299 eV
  energy  without entropy=     -403.23716848  energy(sigma->0) =     -403.24966573
  Edisp (eV):   -2.67760
  in kB      -7.31315    -3.06789    -6.03414     0.00000     0.00000    -0.29797
  external pressure =       -5.47 kB  Pullay stress =        0.00 kB
 VOLUME and BASIS-vectors are now :
 -----------------------------------------------------------------------------
  energy-cutoff  :      600.00
  volume of cell :      320.53
      direct lattice vectors                 reciprocal lattice vectors
     0.000000000 -2.808163451  0.000000000     0.000000000 -0.356104628  0.000000000
    -5.990246288  0.000000000  0.005610536    -0.166939967  0.000000000 -0.002053210
     0.234359172  0.000000000-19.055001284    -0.000049154  0.000000000 -0.052480265
  length of vectors
     2.808163451  5.990248915 19.056442432     0.356104628  0.166952593  0.052480288

VASP's OUTCAR for polymorph F1, relaxed in r2SCAN+rVV10
  FREE ENERGIE OF THE ION-ELECTRON SYSTEM (eV)
  ---------------------------------------------------
  free  energy   TOTEN  =      -392.77203111 eV
  energy  without entropy=     -392.74871844  energy(sigma->0) =     -392.76037477
  in kB      -4.37299    -4.67651    -4.54236     0.00000     0.00000    -0.06892
  external pressure =       -4.53 kB  Pullay stress =        0.00 kB
 VOLUME and BASIS-vectors are now :
 -----------------------------------------------------------------------------
  energy-cutoff  :      600.00
  volume of cell :      316.29
      direct lattice vectors                 reciprocal lattice vectors
     0.000000000 -2.813231384  0.000000000     0.000000000 -0.355463118  0.000000000
    -5.994586809  0.000000000  0.002285230    -0.166817880 -0.000000000 -0.001866214
     0.209814487 -0.000000000-18.754978478    -0.000020326 -0.000000000 -0.053319403
  length of vectors
     2.813231384  5.994587245 18.756152053     0.355463118  0.166828319  0.053319407

VASP's OUTCAR for NaCuO2, relaxed in r2SCAN+D3(BJ)
  FREE ENERGIE OF THE ION-ELECTRON SYSTEM (eV)
  ---------------------------------------------------
  free  energy   TOTEN  =       -31.55031416 eV
  energy  without entropy=      -31.55031416  energy(sigma->0) =      -31.55031416
 Edisp (eV)   -0.44871
  in kB      -4.55629    -4.22964    -4.48990    -0.00000     0.00000    -0.01255
  external pressure =       -4.43 kB  Pullay stress =        0.00 kB
 VOLUME and BASIS-vectors are now :
 -----------------------------------------------------------------------------
  energy-cutoff  :      600.00
  volume of cell :       44.04
      direct lattice vectors                 reciprocal lattice vectors
    -0.000000000 -2.725146601 -0.000000000    -0.159851091 -0.366952736 -0.096023469
    -3.126921201  1.362573301 -0.001647884    -0.319804150  0.000000000  0.001442010
    -0.023303918  1.362573301 -5.168266134     0.000101968  0.000000000 -0.193488948
  length of vectors
     2.725146601  3.410900894  5.344915706     0.411615340  0.319807401  0.193488975

VASP's OUTCAR for NaCuO2, relaxed in r2SCAN+D4
  FREE ENERGIE OF THE ION-ELECTRON SYSTEM (eV)
  ---------------------------------------------------
  free  energy   TOTEN  =       -31.36438718 eV
  energy  without entropy=      -31.36438718  energy(sigma->0) =      -31.36438718
  Edisp (eV):   -0.25819
  in kB      -4.78593    -4.26349    -4.60958     0.00000    -0.00000    -0.04459
  external pressure =       -4.55 kB  Pullay stress =        0.00 kB
 VOLUME and BASIS-vectors are now :
 -----------------------------------------------------------------------------
  energy-cutoff  :      600.00
  volume of cell :       44.62
      direct lattice vectors                 reciprocal lattice vectors
    -0.000000000 -2.727478474 -0.000000000    -0.158936076 -0.366639007 -0.096442712
    -3.154052993  1.363739237  0.013404919    -0.317052734  0.000000000 -0.000083939
     0.001373161  1.363739237 -5.186687857    -0.000819418  0.000000000 -0.192801486
  length of vectors
     2.727478474  3.436279191  5.362976554     0.411079110  0.317052745  0.192803227

VASP's OUTCAR for NaCuO2, relaxed in r2SCAN+rVV10
  FREE ENERGIE OF THE ION-ELECTRON SYSTEM (eV)
  ---------------------------------------------------
  free  energy   TOTEN  =       -30.13882045 eV
  energy  without entropy=      -30.13882045  energy(sigma->0) =      -30.13882045
  in kB      -3.90245    -4.09556    -2.60755     0.00000     0.00000     0.05233
  external pressure =       -3.54 kB  Pullay stress =        0.00 kB
 VOLUME and BASIS-vectors are now :
 -----------------------------------------------------------------------------
  energy-cutoff  :      600.00
  volume of cell :       44.20
      direct lattice vectors                 reciprocal lattice vectors
     0.000000000 -2.728044659  0.000000000    -0.159582997 -0.366562914 -0.096077249
    -3.132570620  1.364022329 -0.000988701    -0.319227012  0.000000000  0.001171769
    -0.018986815  1.364022329 -5.172608838     0.000061018 -0.000000000 -0.193326267
  length of vectors
     2.728044659  3.416658686  5.349467226     0.411176289  0.319229162  0.193326277

VASP's OUTCAR for AgAu, relaxed in r2SCAN+D3(BJ)
  FREE ENERGIE OF THE ION-ELECTRON SYSTEM (eV)
  ---------------------------------------------------
  free  energy   TOTEN  =       -69.91360366 eV
  energy  without entropy=      -69.91121893  energy(sigma->0) =      -69.91241129
 Edisp (eV)   -0.59395
  in kB     -13.36076   -13.36076     3.05388     0.00000    -0.00000     0.00000
  external pressure =       -7.89 kB  Pullay stress =        0.00 kB
 VOLUME and BASIS-vectors are now :
 -----------------------------------------------------------------------------
  energy-cutoff  :      600.00
  volume of cell :       34.07
      direct lattice vectors                 reciprocal lattice vectors
     2.895603877  0.000000000  0.000000000     0.345351106  0.000000000  0.000000000
     0.000000000  2.895603877  0.000000000     0.000000000  0.345351106  0.000000000
     0.000000000  0.000000000  4.062855949     0.000000000  0.000000000  0.246132280
  length of vectors
     2.895603877  2.895603877  4.062855949     0.345351106  0.345351106  0.246132280

VASP's OUTCAR for AgAu, relaxed in r2SCAN+D4
  FREE ENERGIE OF THE ION-ELECTRON SYSTEM (eV)
  ---------------------------------------------------
  free  energy   TOTEN  =       -69.75597108 eV
  energy  without entropy=      -69.75346024  energy(sigma->0) =      -69.75471566
  Edisp (eV):   -0.43369
  in kB     -13.86447   -13.86447     3.73215     0.00000     0.00000     0.00000
  external pressure =       -8.00 kB  Pullay stress =        0.00 kB
 VOLUME and BASIS-vectors are now :
 -----------------------------------------------------------------------------
  energy-cutoff  :      600.00
  volume of cell :       34.33
      direct lattice vectors                 reciprocal lattice vectors
     2.906115559  0.000000000  0.000000000     0.344101939  0.000000000  0.000000000
     0.000000000  2.906115559  0.000000000     0.000000000  0.344101939  0.000000000
     0.000000000  0.000000000  4.064399132     0.000000000  0.000000000  0.246038828
  length of vectors
     2.906115559  2.906115559  4.064399132     0.344101939  0.344101939  0.246038828

VASP's OUTCAR for AgAu, relaxed in r2SCAN+rVV10
  FREE ENERGIE OF THE ION-ELECTRON SYSTEM (eV)
  ---------------------------------------------------
  free  energy   TOTEN  =       -68.35738999 eV
  energy  without entropy=      -68.35503340  energy(sigma->0) =      -68.35621170
  in kB     -12.84314   -12.84314     2.46527     0.00000    -0.00000    -0.00000
  external pressure =       -7.74 kB  Pullay stress =        0.00 kB
 VOLUME and BASIS-vectors are now :
 -----------------------------------------------------------------------------
  energy-cutoff  :      600.00
  volume of cell :       34.19
      direct lattice vectors                 reciprocal lattice vectors
     2.897798301  0.000000000  0.000000000     0.345089580  0.000000000  0.000000000
     0.000000000  2.897798301  0.000000000     0.000000000  0.345089580  0.000000000
     0.000000000  0.000000000  4.071763025     0.000000000  0.000000000  0.245593860
  length of vectors
     2.897798301  2.897798301  4.071763025     0.345089580  0.345089580  0.245593860
